# Thermal expansion and heat capacity: Zr2Si3Se9O, polymorph S4

The nominal charges in Zr2Si3Se9O are Zr +4, Si +4, Se -2 and O -2.

Thermal expansion and heat capacity of polymorph S4, from harmonic phonons in the learned potential
| At 300 K | Value | Error bar | The bar covers |
| --- | --- | --- | --- |
| Volume expansion, first order (10⁻⁶/K) | 29.1 | ±1.8 | supercell, mesh and strain; the two theories |
| Volume expansion, quasi-harmonic over volume (10⁻⁶/K) | 27.3 | ±1.8 | the two theories; the fit's range |
| Grüneisen parameter, αBV/Cv | 0.34 | ±0.02 | supercell, mesh and strain; the two theories |
| Cp (J/(K mol of atoms)) | 22.05 | ±0.01 | supercell, mesh and strain; the expansion's bar |
| Vibrational entropy (J/(K mol of atoms)) | 31.25 | ±0.01 | supercell, mesh and strain |
| Static bulk modulus (GPa) | 16.3 | ±0.1 | supercell, mesh and strain |
| Bulk modulus, quasi-harmonic over volume (GPa) | 15.5 | ±0.1 | the fit's range |
| Cp (J/(g K)) | 0.333 | ±0.001 | supercell, mesh and strain; the expansion's bar |
| Debye temperature of the hot limit, from the mean square frequency (K) | 551 | not calculated | nothing |

Linear expansion of S4 at 300 K, to first order (10⁻⁶/K)
| Run | Along a | Along b | Along c | Least principal value | Middle | Greatest |
| --- | --- | --- | --- | --- | --- | --- |
| Main | 18.2 | 4.2 | 7.8 | 4.2 | 6.4 | 18.4 |
| Repeated with other settings | 17.6 | 4.2 | 7.4 | 4.2 | 6.8 | 17.6 |

Against temperature
| T (K) | Volume expansion, first order (10⁻⁶/K) | Volume expansion, quasi-harmonic over volume (10⁻⁶/K) | Cp, first order (J/(g K)) | Bulk modulus, quasi-harmonic over volume (GPa) |
| --- | --- | --- | --- | --- |
| 100 | 22.9 | 21.9 | 0.207 | 16.0 |
| 200 | 27.6 | 26.2 | 0.298 | 15.7 |
| 300 | 29.1 | 27.3 | 0.333 | 15.5 |
| 400 | 29.7 | 27.6 | 0.350 | 15.3 |
| 600 | 30.3 | 27.2 | 0.365 | 14.9 |
| 900 | 30.6 | 25.8 | 0.373 | 14.5 |

Sources of the error bar on the first-order volume expansion of S4, added in quadrature
| Source | Arithmetic | Change (10⁻⁶/K) |
| --- | --- | --- |
| supercell, mesh and strain | 28.64 − 29.07 | −0.43 |
| the two theories | 27.32 − 29.07 | −1.75 |

Limits and warnings
No bar covers anharmonicity beyond the quasi-harmonic level or the functional's error.
No separate long-range electric term is added to the phonons, so the splitting of longitudinal from transverse optical modes is missing at Γ and rough near it.
Values above room temperature assume that the phase survives.

Wall time and hardware
The relaxation and the phonons at rest, under strain and at each volume, with their tests, in the learned potential, for S4 (30 atoms in the cell): 124 s on one H100 and 20 CPU cores, both shared with up to five other calculations.
